# A search for the first reaction for S248: BaZn3Au5

Its self-consistent runs, the preliminary ones and those for corrections included. Energies and band edges depend on the cutoff and k-points, and different programs and functionals share no zero
| Program | Functional | Cutoff (eV) | Cell | Å³/atom | k-points | Energy (eV) | Pressure (GPa) | Largest force (eV/Å) |
| --- | --- | --- | --- | --- | --- | --- | --- | --- |
| VASP | r2scan+rvv10 (spin) | 500 | Ba1Au5 | 22.369 | 12 | −277.19174 |  | 0.0000 |
| VASP | r2scan+rvv10 | 600 | Ba1Au5 | 21.935 | 12 | −277.13868 | −0.025 | 0.0000 |
| VASP | r2scan+rvv10 (spin) | 500 | Ba1Au5 | 21.935 | 28 | −277.26951 |  | 0.0000 |
| VASP | r2scan+rvv10 | 500 | Ba1Au5 | 21.935 | 28 | −277.26951 |  | 0.0000 |
| VASP | r2scan+rvv10 | 600 | Ba1Au5 | 21.935 | 40 | −277.28223 | −0.269 | 0.0000 |
| VASP | r2scan+rvv10 (spin) | 500 | Zn1Au1 | 15.577 | 14 | −58.32017 |  | 0.0000 |
| VASP | r2scan+rvv10 | 600 | Zn1Au1 | 15.433 | 35 | −58.35325 | 0.055 | 0.0000 |
| VASP | r2scan+rvv10 (spin) | 500 | Zn1Au1 | 15.433 | 60 | −58.35395 |  | 0.0000 |
| VASP | r2scan+rvv10 | 500 | Zn1Au1 | 15.433 | 60 | −58.35395 |  | 0.0000 |
| VASP | r2scan+rvv10 | 600 | Zn1Au1 | 15.433 | 140 | −58.36257 | −0.174 | 0.0000 |
| VASP | r2scan+rvv10 (spin) | 500 | Ba4Zn6Au12 | 21.672 | 4 | −765.67166 |  | 0.1081 |
| VASP | r2scan+rvv10 | 600 | Ba4Zn6Au12 | 21.221 | 4 | −765.83965 | 0.012 | 0.0031 |
| VASP | r2scan+rvv10 (spin) | 500 | Ba4Zn6Au12 | 21.221 | 13 | −765.90742 |  | 0.0689 |
| VASP | r2scan+rvv10 | 500 | Ba4Zn6Au12 | 21.221 | 13 | −765.90742 |  | 0.0697 |
| VASP | r2scan+rvv10 | 600 | Ba4Zn6Au12 | 21.221 | 19 | −765.96996 | 0.202 | 0.0918 |
| VASP | r2scan+rvv10 (spin) | 500 | Zn4Au4 | 15.946 | 8 | −233.58791 |  | 0.0429 |
| VASP | r2scan+rvv10 | 600 | Zn4Au4 | 15.707 | 8 | −233.61884 | −0.235 | 0.0002 |
| VASP | r2scan+rvv10 (spin) | 500 | Zn4Au4 | 15.707 | 22 | −233.46932 |  | 0.0358 |
| VASP | r2scan+rvv10 | 500 | Zn4Au4 | 15.707 | 22 | −233.46933 |  | 0.0354 |
| VASP | r2scan+rvv10 | 600 | Zn4Au4 | 15.707 | 35 | −233.53748 | −0.371 | 0.0177 |
| VASP | r2scan+rvv10 (spin) | 500 | Ba2Zn8Au18 | 19.037 | 4 | −1022.26378 |  | 0.1677 |
| VASP | r2scan+rvv10 | 600 | Ba2Zn8Au18 | 18.735 | 5 | −1021.27742 | 0.036 | 0.0053 |
| VASP | r2scan+rvv10 (spin) | 500 | Ba2Zn8Au18 | 18.735 | 12 | −1021.47878 |  | 0.0631 |
| VASP | r2scan+rvv10 | 500 | Ba2Zn8Au18 | 18.735 | 12 | −1021.47877 |  | 0.0563 |
| VASP | r2scan+rvv10 | 600 | Ba2Zn8Au18 | 18.735 | 18 | −1021.45852 | −0.054 | 0.0304 |
| VASP | r2scan+rvv10 (spin) | 500 | Au6Ba2Zn4 | 21.737 | 8 | −391.97464 |  | 0.0688 |
| VASP | r2scan+rvv10 | 600 | Au6Ba2Zn4 | 21.248 | 12 | −391.90187 | 0.041 | 0.0066 |
| VASP | r2scan+rvv10 (spin) | 500 | Au6Ba2Zn4 | 21.248 | 24 | −391.88364 |  | 0.0556 |
| VASP | r2scan+rvv10 | 500 | Au6Ba2Zn4 | 21.248 | 24 | −391.88364 |  | 0.0561 |
| VASP | r2scan+rvv10 | 600 | Au6Ba2Zn4 | 21.248 | 42 | −391.92388 | 0.097 | 0.0581 |
| VASP | r2scan+rvv10 (spin) | 500 | N12Ba2 | 16.334 | 10 | −166.54326 |  | 0.3241 |
| VASP | r2scan+rvv10 | 600 | N12Ba2 | 15.897 | 8 | −166.66246 | 0.003 | 0.0193 |
| VASP | r2scan+rvv10 | 600 | N12Ba2 | 15.897 | 33 | −166.66241 | −0.114 | 0.0199 |
| VASP | r2scan+rvv10 (spin) | 500 | Ba2N4 | 18.155 | 17 | −95.04470 |  | 0.1787 |
| VASP | r2scan+rvv10 (spin) | 600 | Ba2N4 | 18.134 | 24 | −95.09667 | −0.004 | 0.0070 |
| VASP | r2scan+rvv10 | 600 | Ba2N4 | 18.134 | 140 | −95.07253 | 0.028 | 0.0457 |
